# Searches of neighbouring compositions: Ta4Se3O19

DFT here is VASP in r²SCAN+rVV10. “The potential” is a learned interatomic potential.

TaSeO5, as DFT relaxed it:
P21; a 8.880, b 5.444, c 9.277, α 90.0, β 113.7, γ 90.0
Ta 2a 0.995 0.255 0.751
Ta 2a 0.250 0.255 0.511
Se 2a 0.778 0.255 0.005
Se 2a 0.499 0.256 0.310
O 2a 0.471 0.256 0.477
O 2a 0.845 0.020 0.135
O 2a 0.388 0.000 0.687
O 2a 0.155 0.990 0.865
O 2a 0.387 0.512 0.686
O 2a 0.332 0.255 0.153
O 2a 0.922 0.256 0.928
O 2a 0.093 0.255 0.598
O 2a 0.835 0.009 0.636
O 2a 0.165 0.001 0.365
Ta has 6 O at 1.87–2.12 Å; Se has 3 or 4 O at 1.61–1.70 Å.

The relaxation of TaSeO5 on the coarser k-mesh, printed by the script:
step   energy/eV  volume/Å³  force/(eV/Å)  pressure/GPa  cycles
   1  -428.36952    411.153        0.7916         2.325       9
   2  -428.36198    402.968        0.8059         2.723      11
   3  -428.43461    410.896        0.0455         -0.18      13
   4  -428.43583    410.479         0.015        -0.038      12

VASP's OSZICAR for TaSeO5, on the final 4×3×3 k-mesh:
       N       E                     dE             d eps       ncg     rms          rms(c)
DAV:   1    -0.428564116657E+03   -0.42856E+03   -0.59840E+00  5336   0.152E+01    0.794E+01
DAV:   2    -0.428443578217E+03    0.12054E+00   -0.46339E-01  6112   0.415E+00    0.491E+01
DAV:   3    -0.428448775422E+03   -0.51972E-02   -0.13161E-01  6688   0.313E+00    0.161E+00
DAV:   4    -0.428440977627E+03    0.77978E-02   -0.29559E-02  6280   0.168E+00    0.894E-01
DAV:   5    -0.428441263458E+03   -0.28583E-03   -0.10758E-02  5996   0.500E-01    0.279E-01
DAV:   6    -0.428441144447E+03    0.11901E-03   -0.21058E-03  6360   0.404E-01    0.115E-01
DAV:   7    -0.428441109999E+03    0.34449E-04   -0.34744E-04  6060   0.164E-01    0.120E-01
DAV:   8    -0.428441112737E+03   -0.27385E-05   -0.98421E-05  5504   0.437E-02    0.163E-02
DAV:   9    -0.428441110463E+03    0.22741E-05   -0.61199E-06  3056   0.336E-02
   1 F= -.42844111E+03 E0= -.42844111E+03  d E =-.345273E-53

Ta2SeO7, as DFT relaxed it:
P-1; a 3.833, b 7.783, c 10.233, α 68.0, β 79.7, γ 77.4
Ta 2i 0.611 0.045 0.216
Ta 2i 0.661 0.633 0.565
Se 2i 0.340 0.342 0.890
O 2i 0.095 0.072 0.203
O 2i 0.604 0.271 0.024
O 2i 0.626 0.833 0.391
O 2i 0.462 0.221 0.324
O 2i 0.717 0.869 0.109
O 2i 0.190 0.572 0.549
O 2i 0.664 0.398 0.749
Ta has 6 O at 1.83–2.23 Å; Se has 3 O at 1.70–1.72 Å.

The relaxation of Ta2SeO7 on the coarser k-mesh, printed by the script:
step   energy/eV  volume/Å³  force/(eV/Å)  pressure/GPa  cycles
   1  -360.59988    273.412        0.6959         1.835      10
   2  -360.63963    275.133         0.149        -0.135      11
   3  -360.64132    274.056        0.1355        -0.232      13
   4  -360.64771    274.493        0.0315         0.077      15
   5   -360.6479     274.53        0.0175         -0.02      11

VASP's OSZICAR for Ta2SeO7, on the final 6×3×3 k-mesh:
       N       E                     dE             d eps       ncg     rms          rms(c)
DAV:   1    -0.360700676987E+03   -0.36070E+03   -0.53182E+00  7352   0.159E+01    0.788E+01
DAV:   2    -0.360649347421E+03    0.51330E-01   -0.27841E-01  8608   0.388E+00    0.492E+01
DAV:   3    -0.360650329231E+03   -0.98181E-03   -0.77369E-02  9560   0.280E+00    0.117E+00
DAV:   4    -0.360646352304E+03    0.39769E-02   -0.17225E-02  9040   0.139E+00    0.686E-01
DAV:   5    -0.360646448064E+03   -0.95760E-04   -0.60267E-03  8336   0.466E-01    0.193E-01
DAV:   6    -0.360646374564E+03    0.73500E-04   -0.17074E-03  9552   0.413E-01    0.106E-01
DAV:   7    -0.360646286427E+03    0.88137E-04   -0.31807E-04  9032   0.182E-01    0.893E-02
DAV:   8    -0.360646285141E+03    0.12862E-05   -0.71659E-05  7384   0.446E-02    0.131E-02
DAV:   9    -0.360646282035E+03    0.31061E-05   -0.28230E-06  3704   0.239E-02
   1 F= -.36064628E+03 E0= -.36064628E+03  d E =-.148270E-16

Ta2Se4O13, as DFT relaxed it:
P1; a 3.895, b 6.465, c 10.600, α 90.5, β 90.1, γ 90.0
Ta 0.904 0.210 0.645
Ta 0.462 0.727 0.986
Se 0.760 0.811 0.282
Se 0.592 0.710 0.649
Se 0.578 0.272 0.343
Se 0.787 0.228 0.983
O 0.833 0.277 0.220
O 0.877 0.171 0.830
O 0.475 0.699 0.174
O 0.477 0.765 0.801
O 0.748 0.644 0.397
O 0.885 0.903 0.627
O 0.885 0.240 0.462
O 0.383 0.219 0.639
O 0.886 0.518 0.675
O 0.452 0.998 0.342
O 0.492 0.034 0.010
O 0.982 0.724 0.992
O 0.485 0.420 0.962
Ta has 6 O at 1.87–2.03 Å; Se has 3 O at 1.64–1.84 Å.

The relaxation of Ta2Se4O13 on the coarser k-mesh, printed by the script:
step   energy/eV  volume/Å³  force/(eV/Å)  pressure/GPa  cycles
   1  -264.25854    267.365        0.7438         2.446       9
   2  -264.24796    262.048         0.718         3.132      12
   3  -264.31144    267.333        0.0802         -0.18      12
   4  -264.30932    267.773        0.0662        -0.135      10
   5  -264.31299    266.791         0.047         0.164      12
   6   -264.3133     266.87        0.0399         0.059      15
   7  -264.31444    266.909         0.013        -0.007      14

VASP's OSZICAR for Ta2Se4O13, on the final 6×4×2 k-mesh:
       N       E                     dE             d eps       ncg     rms          rms(c)
DAV:   1    -0.264400009186E+03   -0.26440E+03   -0.35951E+00  6664   0.147E+01    0.558E+01
DAV:   2    -0.264325672451E+03    0.74337E-01   -0.29453E-01  7416   0.445E+00    0.344E+01
DAV:   3    -0.264330196821E+03   -0.45244E-02   -0.72673E-02  7712   0.253E+00    0.196E+00
DAV:   4    -0.264326286397E+03    0.39104E-02   -0.12378E-02  7552   0.130E+00    0.425E-01
DAV:   5    -0.264326367705E+03   -0.81308E-04   -0.40303E-03  7568   0.328E-01    0.211E-01
DAV:   6    -0.264326370600E+03   -0.28947E-05   -0.10741E-03  7536   0.363E-01    0.148E-01
DAV:   7    -0.264326279064E+03    0.91536E-04   -0.27154E-04  7456   0.189E-01    0.527E-02
DAV:   8    -0.264326280646E+03   -0.15820E-05   -0.68397E-05  6472   0.408E-02    0.195E-02
DAV:   9    -0.264326277117E+03    0.35286E-05   -0.33650E-06  3184   0.288E-02
   1 F= -.26432628E+03 E0= -.26432628E+03  d E =-.309292E-48

Ta2Se3O11, as DFT relaxed it:
P1; a 6.586, b 7.659, c 10.682, α 110.3, β 107.6, γ 90.7
Ta 0.967 0.791 0.787
Ta 0.363 0.467 0.145
Ta 0.965 0.295 0.791
Ta 0.358 0.968 0.151
Se 0.216 0.157 0.456
Se 0.502 0.938 0.870
Se 0.751 0.761 0.425
Se 0.221 0.655 0.450
Se 0.494 0.441 0.851
Se 0.758 0.279 0.459
O 0.670 0.289 0.805
O 0.193 0.060 0.279
O 0.107 0.870 0.985
O 0.005 0.307 0.426
O 0.260 0.287 0.761
O 0.935 0.527 0.749
O 0.639 0.083 0.315
O 0.416 0.823 0.496
O 0.541 0.887 0.018
O 0.854 0.706 0.571
O 0.377 0.213 0.124
O 0.670 0.795 0.802
O 0.207 0.511 0.281
O 0.109 0.426 0.986
O 0.995 0.778 0.387
O 0.264 0.795 0.764
O 0.963 0.047 0.790
O 0.648 0.536 0.312
O 0.421 0.323 0.522
O 0.544 0.441 0.016
O 0.847 0.164 0.573
O 0.401 0.742 0.182
Ta has 6 O at 1.89–2.07 Å; Se has 3 O at 1.64–1.85 Å.

The relaxation of Ta2Se3O11 on the coarser k-mesh, printed by the script:
step   energy/eV  volume/Å³  force/(eV/Å)  pressure/GPa  cycles
   1  -472.29598    476.699        0.7432         2.156      11
   2  -472.26865    486.289        0.7303         0.909      14
   3  -472.37997    476.311        0.1299          0.13      12
   4  -472.37618    478.212        0.1249         -0.05      11
   5   -472.3865    478.355        0.0488         0.036      14
   6  -472.38508    477.945        0.0457        -0.043      12
   7  -472.38839    477.494        0.0179         0.002      14

VASP's OSZICAR for Ta2Se3O11, on the final 4×3×3 k-mesh:
       N       E                     dE             d eps       ncg     rms          rms(c)
DAV:   1    -0.472629638471E+03   -0.47263E+03   -0.67583E+00  7472   0.150E+01    0.793E+01
DAV:   2    -0.472432105071E+03    0.19753E+00   -0.72371E-01  8696   0.551E+00    0.483E+01
DAV:   3    -0.472438530373E+03   -0.64253E-02   -0.17707E-01  9272   0.353E+00    0.306E+00
DAV:   4    -0.472429662269E+03    0.88681E-02   -0.37384E-02  8824   0.180E+00    0.109E+00
DAV:   5    -0.472429773631E+03   -0.11136E-03   -0.12824E-02  8624   0.540E-01    0.523E-01
DAV:   6    -0.472429780716E+03   -0.70850E-05   -0.28763E-03  9208   0.472E-01    0.192E-01
DAV:   7    -0.472429590114E+03    0.19060E-03   -0.64973E-04  9152   0.231E-01    0.180E-01
DAV:   8    -0.472429584372E+03    0.57425E-05   -0.17228E-04  7768   0.527E-02    0.225E-02
DAV:   9    -0.472429578476E+03    0.58956E-05   -0.63254E-06  3736   0.193E-02
   1 F= -.47242958E+03 E0= -.47242958E+03  d E =-.200615E-17

O, as DFT relaxed it:
C2/m; a 5.628, b 3.272, c 4.215, α 90.0, β 121.6, γ 90.0
O 4i 0.521 0.500 0.156
O–O contacts of 1.21 Å.

The relaxation of O on the coarser k-mesh, printed by the script:
step  energy/eV  volume/Å³  force/(eV/Å)  pressure/GPa  cycles
   1    -11.602     37.096        1.6861          -3.3      19
   2   -11.6032     36.359        1.6812        -3.323      12
   3   -11.6108     32.084        1.4125         -2.62      13
   4  -11.61164     31.813        1.3278         3.004      12
   5  -11.62405     36.474        0.3525        -0.935      14
   6  -11.62739     34.811        0.1658        -0.515      12
   7  -11.62689     31.366        0.0635          0.44      13
   8  -11.63092     33.064        0.2554        -0.515      13
   9  -11.63252     32.194          0.31        -0.506      11
  10  -11.63317      32.34        0.2846         0.635      12
  11  -11.63546     32.888        0.1296        -0.302      12
  12  -11.63578     32.996        0.1049        -0.259      11
  13  -11.63597     33.188        0.0408        -0.013      12
  14  -11.63599     33.132        0.0681        -0.212      12
  15  -11.63602     33.067        0.0033        -0.077      12

VASP's OSZICAR for O, on the final 13×12×9 k-mesh:
       N       E                     dE             d eps       ncg     rms          rms(c)
DAV:   1     0.924235187546E+02    0.92424E+02   -0.59968E+03 53452   0.733E+02
DAV:   2    -0.907791549631E+01   -0.10150E+03   -0.86574E+02 66642   0.289E+02
DAV:   3    -0.157691580353E+02   -0.66912E+01   -0.65895E+01 77135   0.691E+01
DAV:   4    -0.158821616989E+02   -0.11300E+00   -0.11291E+00 70098   0.115E+01
DAV:   5    -0.158847937027E+02   -0.26320E-02   -0.26316E-02 74327   0.192E+00
DAV:   6    -0.158848735420E+02   -0.79839E-04   -0.79832E-04 71868   0.349E-01    0.607E+00
DAV:   7    -0.115517171239E+02    0.43332E+01   -0.76151E-01 62070   0.124E+01    0.411E+00
DAV:   8    -0.116418191329E+02   -0.90102E-01   -0.29687E-01 72993   0.553E+00    0.193E+00
DAV:   9    -0.116138669820E+02    0.27952E-01   -0.87754E-02 82262   0.281E+00    0.983E-01
DAV:  10    -0.116348087841E+02   -0.20942E-01   -0.29323E-02 63256   0.196E+00    0.320E-01
DAV:  11    -0.116356508221E+02   -0.84204E-03   -0.21245E-03 70067   0.524E-01    0.127E-01
DAV:  12    -0.116357506184E+02   -0.99796E-04   -0.32597E-04 62289   0.226E-01    0.687E-02
DAV:  13    -0.116358714025E+02   -0.12078E-03   -0.10593E-04 60684   0.107E-01    0.123E-02
DAV:  14    -0.116358758479E+02   -0.44454E-05   -0.63748E-06 76452   0.201E-02    0.783E-03
DAV:  15    -0.116358775286E+02   -0.16807E-05   -0.58867E-06 61994   0.245E-02    0.395E-03
DAV:  16    -0.116358774535E+02    0.75158E-07   -0.82432E-07 63200   0.829E-03
   1 F= -.11635877E+02 E0= -.11635877E+02  d E =-.857000E-19  mag=     2.0000

SeO2, as DFT relaxed it:
P42/mbc; a 8.278, b 8.278, c 5.065, α 90.0, β 90.0, γ 90.0
Se 8h 0.293 0.365 0.500
O 8h 0.328 0.559 0.500
O 8g 0.137 0.363 0.250
Se has 3 O at 1.64–1.81 Å.

The relaxation of SeO2 on the coarser k-mesh, printed by the script:
step   energy/eV  volume/Å³  force/(eV/Å)  pressure/GPa  cycles
   1   -223.5078    369.929         0.175        -1.127       9
   2  -223.56247    362.568        0.1992        -0.754      12
   3  -223.62285    347.287        0.0813         0.202      11
   4  -223.62374    347.027        0.0134         0.024      10

VASP's OSZICAR for SeO2, on the final 5×3×3 k-mesh:
       N       E                     dE             d eps       ncg     rms          rms(c)
DAV:   1    -0.223659881983E+03   -0.22366E+03   -0.29389E+00  2592   0.151E+01    0.148E+00
DAV:   2    -0.223638840662E+03    0.21041E-01   -0.26372E-01  2880   0.392E+00    0.798E-01
DAV:   3    -0.223638977102E+03   -0.13644E-03   -0.38000E-02  2712   0.102E+00    0.448E-01
DAV:   4    -0.223639726050E+03   -0.74895E-03   -0.10246E-02  2896   0.667E-01    0.141E-01
DAV:   5    -0.223639560886E+03    0.16516E-03   -0.96161E-04  2992   0.438E-01    0.461E-02
DAV:   6    -0.223639622071E+03   -0.61185E-04   -0.35070E-04  2744   0.103E-01    0.237E-02
DAV:   7    -0.223639632326E+03   -0.10255E-04   -0.19171E-05  1792   0.562E-02    0.816E-03
DAV:   8    -0.223639634572E+03   -0.22461E-05   -0.16170E-05  1200   0.404E-02
   1 F= -.22363963E+03 E0= -.22363963E+03  d E =-.484767E-21

Ta12O29, as DFT relaxed it:
C2/m; a 20.634, b 3.841, c 15.606, α 90.0, β 113.0, γ 90.0
Ta 4i 0.932 0.000 0.401
Ta 4i 0.804 0.500 0.403
Ta 4i 0.120 0.000 0.404
Ta 4i 0.855 0.000 0.131
Ta 4i 0.725 0.500 0.135
Ta 4i 0.039 0.000 0.132
O 2a 0.000 0.000 0.000
O 4i 0.835 0.000 0.430
O 4i 0.133 0.500 0.443
O 4i 0.916 0.500 0.417
O 4i 0.718 0.500 0.416
O 4i 0.032 0.000 0.439
O 4i 0.897 0.000 0.275
O 4i 0.773 0.500 0.277
O 4i 0.076 0.000 0.280
O 4i 0.945 0.000 0.136
O 4i 0.751 0.000 0.141
O 4i 0.044 0.500 0.146
O 4i 0.833 0.500 0.138
O 4i 0.639 0.500 0.144
O 4i 0.310 0.500 0.998
Ta has 5 or 6 O at 1.78–2.32 Å, not counting any longer bonds.

The relaxation of Ta12O29 on the coarser k-mesh, printed by the script:
step   energy/eV  volume/Å³  force/(eV/Å)  pressure/GPa  cycles
   1  -901.21123    572.994        0.7103         -0.46      31
   2  -901.34092    569.772        0.2716          0.03      13
   3  -901.35421    568.852        0.0655         0.139      12
   4  -901.35614     569.11        0.0259         0.038      10

VASP's OSZICAR for Ta12O29, on the final 9×4×3 k-mesh:
       N       E                     dE             d eps       ncg     rms          rms(c)
DAV:   1     0.466410242970E+04    0.46641E+04   -0.20097E+05 47552   0.178E+03
DAV:   2    -0.436155605908E+03   -0.51003E+04   -0.47346E+04 74504   0.923E+02
DAV:   3    -0.106655440022E+04   -0.63040E+03   -0.62161E+03 70504   0.312E+02
DAV:   4    -0.110034129551E+04   -0.33787E+02   -0.33571E+02 72488   0.699E+01
DAV:   5    -0.110134719998E+04   -0.10059E+01   -0.99777E+00 75728   0.132E+01
DAV:   6    -0.110139323877E+04   -0.46039E-01   -0.45598E-01 71368   0.265E+00    0.107E+02
DAV:   7    -0.917605357317E+03    0.18379E+03   -0.51390E+01 65080   0.191E+01    0.916E+01
DAV:   8    -0.898554879249E+03    0.19050E+02   -0.12348E+02 68736   0.380E+01    0.699E+01
DAV:   9    -0.901252414332E+03   -0.26975E+01   -0.10171E+01 72552   0.148E+01    0.266E+01
DAV:  10    -0.901224839361E+03    0.27575E-01   -0.13238E+00 68656   0.425E+00    0.975E+00
DAV:  11    -0.901351212037E+03   -0.12637E+00   -0.72558E-01 70624   0.313E+00    0.606E+00
DAV:  12    -0.901369777468E+03   -0.18565E-01   -0.17173E-01 75408   0.145E+00    0.489E+00
DAV:  13    -0.901375171451E+03   -0.53940E-02   -0.11076E-02 74992   0.440E-01    0.427E+00
DAV:  14    -0.901377104408E+03   -0.19330E-02   -0.37977E-02 68744   0.738E-01    0.171E+00
DAV:  15    -0.901380342066E+03   -0.32377E-02   -0.80339E-03 77776   0.404E-01    0.105E+00
DAV:  16    -0.901380765463E+03   -0.42340E-03   -0.15229E-03 66192   0.155E-01    0.378E-01
DAV:  17    -0.901381232681E+03   -0.46722E-03   -0.71571E-04 70512   0.119E-01    0.331E-01
DAV:  18    -0.901381246483E+03   -0.13802E-04   -0.34683E-05 45504   0.275E-02    0.299E-01
DAV:  19    -0.901381348595E+03   -0.10211E-03   -0.28699E-04 63560   0.433E-02    0.155E-01
DAV:  20    -0.901381403649E+03   -0.55054E-04   -0.24185E-04 61200   0.350E-02    0.459E-02
DAV:  21    -0.901381426758E+03   -0.23109E-04   -0.32741E-05 40744   0.159E-02    0.272E-02
DAV:  22    -0.901381453789E+03   -0.27031E-04   -0.61253E-05 45896   0.192E-02    0.382E-02
DAV:  23    -0.901381460619E+03   -0.68299E-05   -0.10393E-05 31040   0.134E-02
   1 F= -.90138146E+03 E0= -.90136085E+03  d E =-.412213E-01  mag=     0.0336

The lowest states of the two searches for Ta4Se3O16, in the potential:
group  atoms  Å³/atom  meV/atom
P1        23    13.66       0.0
Pc        46    14.68       1.1
P1        23    15.21       4.0
P1        23    14.73       8.6
P1        23    13.97       8.6
P1        23    13.43       9.6
P1        23    14.49      10.9
P1        23    14.30      11.7
P1        23    14.21      12.6
P1        23    14.02      12.8
P1        46    13.56      13.4
P1        46    14.48      17.4

The lowest of them:
P1; a 3.894, b 8.644, c 9.473, α 96.3, β 97.3, γ 90.2
Ta 0.719 0.815 0.142
Ta 0.004 0.241 0.744
Ta 0.839 0.136 0.409
Ta 0.972 0.814 0.556
Se 0.677 0.130 0.027
Se 0.636 0.503 0.336
Se 0.725 0.607 0.796
O 0.696 0.660 0.967
O 0.847 0.059 0.189
O 0.605 0.941 0.963
O 0.031 0.164 0.947
O 0.260 0.815 0.158
O 0.488 0.229 0.771
O 0.913 0.592 0.477
O 0.906 0.310 0.562
O 0.780 0.598 0.210
O 0.020 0.462 0.826
O 0.830 0.332 0.295
O 0.000 0.743 0.755
O 0.367 0.129 0.404
O 0.443 0.805 0.566
O 0.941 0.040 0.612
O 0.845 0.887 0.366
Ta has 6 or 7 O at 1.81–2.17 Å; Se has 3 O at 1.65–1.77 Å.

The lowest states of the two searches for Ta4Se3O17, in the potential:
group  atoms  Å³/atom  meV/atom
P1        24    14.76       0.0
P1        24    14.85      19.2
P1        24    15.18      26.0
P1        24    15.20      28.5
P1        24    15.02      30.0
P1        48    15.07      32.9
P1        24    13.97      43.2
P1        24    14.60      44.3
P1        24    13.95      49.9
P1        24    13.90      50.2
P1        24    13.76      51.8
P1        48    13.73      52.2

The lowest of them:
P1; a 5.465, b 7.465, c 9.083, α 87.5, β 82.1, γ 74.8
Ta 0.740 0.019 0.599
Ta 0.008 0.674 0.876
Ta 0.406 0.849 0.111
Ta 0.361 0.695 0.507
Se 0.436 0.241 0.905
Se 0.944 0.422 0.571
Se 0.778 0.154 0.225
O 0.335 0.049 0.943
O 0.201 0.465 0.477
O 0.715 0.495 0.466
O 0.998 0.199 0.597
O 0.280 0.638 0.712
O 0.666 0.152 0.407
O 0.841 0.530 0.728
O 0.845 0.906 0.780
O 0.154 0.402 0.936
O 0.485 0.227 0.714
O 0.084 0.038 0.224
O 0.418 0.710 0.287
O 0.162 0.757 0.019
O 0.527 0.871 0.559
O 0.683 0.686 0.999
O 0.638 0.998 0.164
O 0.041 0.857 0.500
Ta has 6 O at 1.85–2.19 Å; Se has 3 or 4 O at 1.63–1.72 Å.

The lowest states of the two searches for Ta4Se3O18, in the potential:
group  atoms  Å³/atom  meV/atom
P1        25    15.47       0.0
P1        25    15.46       0.0
P1        25    15.50       0.3
P1        25    15.50      13.1
P1        50    15.28      13.3
P1        50    15.19      13.7
P1        25    15.94      15.1
P1        50    15.29      15.3
P1        25    14.54      15.6
P1        25    14.77      16.9
P1        25    14.77      16.9
P1        50    15.47      18.5

The lowest of them:
P1; a 6.507, b 7.920, c 8.999, α 66.6, β 89.2, γ 67.2
Ta 0.235 0.998 0.608
Ta 0.103 0.479 0.358
Ta 0.508 0.665 0.401
Ta 0.089 0.895 0.020
Se 0.963 0.411 0.739
Se 0.683 0.094 0.700
Se 0.807 0.949 0.337
O 0.409 0.380 0.924
O 0.519 0.424 0.998
O 0.999 0.704 0.442
O 0.399 0.466 0.428
O 0.184 0.213 0.387
O 0.134 0.299 0.626
O 0.315 0.794 0.545
O 0.903 0.066 0.589
O 0.974 0.204 0.900
O 0.821 0.910 0.884
O 0.252 0.882 0.846
O 0.705 0.494 0.637
O 0.778 0.552 0.331
O 0.567 0.919 0.345
O 0.554 0.976 0.641
O 0.836 0.989 0.141
O 0.309 0.836 0.189
O 0.117 0.619 0.139
Ta has 6 O at 1.81–2.29 Å; Se has 3 O at 1.67–1.73 Å; O–O contacts of 1.21 Å.

The lowest states of the two searches for Ta4Se3O20, in the potential:
group  atoms  Å³/atom  meV/atom
P1        27    14.13       0.0
P1        27    13.49      12.5
P1        27    13.59      19.0
P1        27    13.34      20.0
P1        27    14.30      21.2
P1        27    13.95      21.9
P1        54    15.16      29.7
P1        27    14.95      35.0
P1        27    15.04      35.3
P1        27    13.32      36.8
P1        54    14.61      38.3
P1        54    14.97      41.7

The lowest of them:
P1; a 7.353, b 7.641, c 8.285, α 104.1, β 112.1, γ 106.2
Ta 0.524 0.486 0.927
Ta 0.339 0.181 0.144
Ta 0.826 0.629 0.422
Ta 0.821 0.220 0.106
Se 0.122 0.662 0.890
Se 0.595 0.772 0.683
Se 0.148 0.090 0.449
O 0.351 0.675 0.528
O 0.723 0.187 0.581
O 0.360 0.665 0.908
O 0.563 0.429 0.354
O 0.700 0.657 0.183
O 0.709 0.353 0.947
O 0.671 0.633 0.800
O 0.093 0.905 0.514
O 0.296 0.298 0.631
O 0.906 0.225 0.691
O 0.666 0.981 0.850
O 0.929 0.462 0.312
O 0.919 0.088 0.314
O 0.571 0.116 0.136
O 0.992 0.598 0.656
O 0.335 0.303 0.968
O 0.155 0.900 0.958
O 0.088 0.234 0.120
O 0.290 0.060 0.339
O 0.760 0.822 0.593
Ta has 6 O at 1.87–2.19 Å; Se has 3 or 4 O at 1.58–1.69 Å; O–O contacts of 1.21 Å.

The lowest states of the two searches for Ta2SeO7, in the potential:
group  atoms  Å³/atom  meV/atom
P-1       20    13.67       0.0
P-1       20    13.67       0.0
P1        20    13.65       5.1
P1        40    12.19      10.3
P-1       20    12.17      11.4
P-1       20    12.18      11.4
P-1       40    12.28      12.0
P1        20    12.42      18.7
P-1       20    12.25      20.2
P21       40    11.96      20.3
P1        40    12.81      28.5
P1        20    12.78      28.9

The lowest of them:
P-1; a 3.848, b 7.759, c 10.183, α 67.9, β 79.8, γ 77.4
Ta 2i 0.628 0.048 0.214
Ta 2i 0.662 0.633 0.564
Se 2i 0.348 0.339 0.887
O 2i 0.098 0.071 0.206
O 2i 0.604 0.271 0.023
O 2i 0.628 0.835 0.392
O 2i 0.463 0.227 0.320
O 2i 0.714 0.872 0.109
O 2i 0.191 0.571 0.549
O 2i 0.670 0.392 0.748
Ta has 6 O at 1.82–2.22 Å; Se has 3 O at 1.69–1.70 Å.

The lowest states of the two searches for Ta2Se2O9, in the potential:
group  atoms  Å³/atom  meV/atom
P-1       13    13.84       0.0
P1        13    13.94       2.7
P-1       26    13.64       7.8
P-1       26    13.64       7.8
C2        13    13.61      11.7
P1        13    13.64      12.9
Cm        26    15.15      13.9
Cc        26    14.46      17.3
P1        26    14.75      24.5
P1        13    14.87      24.5
R3        26    14.18      25.5
Cc        26    14.81      26.4

The lowest of them:
P-1; a 3.908, b 6.368, c 7.779, α 71.8, β 78.5, γ 89.7
Ta 2i 0.354 0.336 0.255
Se 2i 0.670 0.827 0.262
O 2i 0.117 0.667 0.738
O 2i 0.593 0.956 0.793
O 2i 0.355 0.620 0.319
O 2i 0.722 0.827 0.469
O 1e 0.500 0.500 0.000
Ta has 6 O at 1.83–2.08 Å; Se has 3 O at 1.66–1.71 Å.

The lowest states of the two searches for TaSeO5, in the potential:
group  atoms  Å³/atom  meV/atom
P21/m     28    14.68       0.0
P-1       28    14.91       0.7
P-1       28    14.65       1.2
P21       28    15.02       1.5
P-1       28    14.57       2.2
R3        14    14.59       2.6
P1        14    14.58       2.6
P-1       28    14.42       6.7
P1        14    14.53       7.1
P1        28    14.70       8.5
P1        14    12.97      13.9
Cc        28    14.92      14.1

The lowest of them:
P21; a 8.899, b 5.422, c 9.282, α 90.0, β 113.3, γ 90.0
Ta 2a 0.995 0.755 0.751
Ta 2a 0.249 0.755 0.511
Se 2a 0.780 0.755 0.007
Se 2a 0.500 0.756 0.310
O 2a 0.468 0.756 0.474
O 2a 0.848 0.521 0.135
O 2a 0.388 0.500 0.685
O 2a 0.152 0.490 0.865
O 2a 0.387 0.013 0.684
O 2a 0.337 0.755 0.154
O 2a 0.918 0.756 0.925
O 2a 0.096 0.755 0.601
O 2a 0.837 0.509 0.635
O 2a 0.164 0.500 0.366
Ta has 6 O at 1.86–2.12 Å; Se has 3 or 4 O at 1.60–1.69 Å.

The lowest states of the two searches for Ta2Se3O11, in the potential:
group  atoms  Å³/atom  meV/atom
P1        32    14.90       0.0
P1        16    15.03       0.6
P1        16    15.06       0.6
P1        16    15.03       1.3
P1        32    14.98       4.3
P21       32    13.72       9.1
P1        16    14.79       9.3
P1        32    14.75      10.7
P1        32    14.85      11.1
P1        32    14.88      11.8
Cm        16    14.09      13.4
P1        32    14.85      13.5

The lowest of them:
P1; a 6.559, b 7.703, c 10.649, α 110.4, β 107.5, γ 90.7
Ta 0.967 0.787 0.788
Ta 0.363 0.461 0.145
Ta 0.966 0.290 0.791
Ta 0.360 0.963 0.151
Se 0.214 0.158 0.455
Se 0.501 0.937 0.868
Se 0.753 0.761 0.427
Se 0.220 0.656 0.449
Se 0.493 0.440 0.851
Se 0.759 0.277 0.456
O 0.669 0.291 0.804
O 0.193 0.060 0.279
O 0.108 0.877 0.985
O 0.003 0.305 0.423
O 0.261 0.288 0.762
O 0.942 0.531 0.755
O 0.641 0.080 0.315
O 0.414 0.822 0.496
O 0.541 0.891 0.017
O 0.854 0.705 0.571
O 0.378 0.216 0.128
O 0.668 0.795 0.801
O 0.205 0.514 0.282
O 0.109 0.423 0.987
O 0.995 0.779 0.389
O 0.264 0.795 0.763
O 0.964 0.048 0.789
O 0.649 0.541 0.312
O 0.418 0.322 0.520
O 0.544 0.442 0.016
O 0.848 0.169 0.573
O 0.395 0.741 0.179
Ta has 6 O at 1.84–2.06 Å; Se has 3 O at 1.63–1.84 Å.

The lowest states of the two searches for Ta2Se4O13, in the potential:
group  atoms  Å³/atom  meV/atom
P1        19    14.07       0.0
P1        19    14.07       0.0
P1        38    14.10       1.1
P1        19    14.21       3.0
P1        38    13.92       3.4
P1        38    14.06       4.4
P1        38    13.99       4.8
P1        38    13.96       6.4
P1        38    14.14       6.8
P1        19    14.00       7.0
P1        38    14.09       7.2
P1        19    14.04       7.4

The lowest of them:
P1; a 3.907, b 6.452, c 10.607, α 89.4, β 89.8, γ 90.0
Ta 0.090 0.789 0.644
Ta 0.542 0.273 0.987
Se 0.240 0.188 0.283
Se 0.405 0.288 0.650
Se 0.424 0.732 0.343
Se 0.216 0.773 0.981
O 0.173 0.727 0.221
O 0.128 0.822 0.829
O 0.519 0.297 0.173
O 0.516 0.240 0.802
O 0.255 0.355 0.396
O 0.114 0.096 0.630
O 0.121 0.763 0.462
O 0.620 0.784 0.640
O 0.116 0.481 0.672
O 0.548 0.003 0.342
O 0.506 0.965 0.006
O 0.013 0.274 0.991
O 0.512 0.580 0.965
Ta has 6 O at 1.84–2.07 Å; Se has 3 O at 1.62–1.82 Å.

The lowest states of the two searches for Ta2O5, in the potential:
group  atoms  Å³/atom  meV/atom
C2/c      14    11.81       0.0
C2/c      14    11.82       0.0
Pnma      28    11.96       8.8
Pnma      28    11.96       8.8
C2221     14    12.12       9.8
C2221     14    12.12       9.8
C2221     14    11.75      11.0
C2221     14    11.76      11.0
C2/c      14    13.75      14.1
C2/c      14    13.75      14.1
C2/c      28    13.74      15.1
C2/c      28    13.74      15.1

The lowest of them:
C2/c; a 12.753, b 4.851, c 5.521, α 90.0, β 104.4, γ 90.0
Ta 8f 0.360 0.755 0.740
O 4e 0.000 0.401 0.750
O 8f 0.205 0.427 0.127
O 8f 0.391 0.443 0.530
Ta has 6 O at 1.82–2.16 Å.
